# A search for the first reaction for F2-1: Cs8Sr2Mn2HgPb3Br24

Its self-consistent runs, the preliminary ones and those for corrections included. Energies and band edges depend on the cutoff and k-points, and different programs and functionals share no zero
| Program | Functional | Cutoff (eV) | Cell | Å³/atom | k-points | Energy (eV) | Pressure (GPa) | Largest force (eV/Å) |
| --- | --- | --- | --- | --- | --- | --- | --- | --- |
| VASP | r2scan+rvv10 (spin) | 500 | Cs14Hg6Br26 | 41.017 | 2 | −1067.75777 |  | 0.0660 |
| VASP | r2scan+rvv10 | 600 | Cs14Hg6Br26 | 38.597 | 2 | −1068.10421 | 0.024 | 0.0049 |
| VASP | r2scan+rvv10 | 600 | Cs14Hg6Br26 | 38.597 | 6 | −1068.10812 | 0.038 | 0.0046 |
| VASP | r2scan+rvv10 (spin) | 500 | Cs6Hg6Br18 | 38.167 | 4 | −720.22051 |  | 0.0595 |
| VASP | r2scan+rvv10 | 600 | Cs6Hg6Br18 | 36.256 | 3 | −720.37319 | 0.025 | 0.0071 |
| VASP | r2scan+rvv10 | 600 | Cs6Hg6Br18 | 36.256 | 9 | −720.43742 | −0.017 | 0.0171 |
| VASP | r2scan+rvv10 (spin) | 500 | Cs2Mn2Br6 | 33.256 | 6 | −179.16561 |  | 0.0202 |
| VASP | r2scan+rvv10 (spin) | 600 | Cs2Mn2Br6 | 32.061 | 4 | −179.17616 | 0.027 | 0.0009 |
| VASP | r2scan+rvv10 (spin) | 500 | Cs2Mn2Br6 | 32.061 | 6 | −179.26619 |  | 0.0137 |
| VASP | r2scan+rvv10 (spin) | 500 | Cs2Mn2Br6 | 32.061 | 6 | −179.19415 |  | 0.0083 |
| VASP | r2scan+rvv10 (spin) | 500 | Cs4Mn4Br12 | 32.061 | 12 | −358.47068 |  | 0.1271 |
| VASP | r2scan+rvv10 (spin) | 500 | Cs2Mn2Br6 | 32.061 | 12 | −179.19605 |  | 0.0068 |
| VASP | r2scan+rvv10 (spin) | 600 | Cs2Mn2Br6 | 32.061 | 12 | −179.28892 | −0.206 | 0.0090 |
| VASP | r2scan+rvv10 (spin) | 500 | Cs4Pb4Br12 | 38.512 | 5 | −513.87940 |  | 0.0308 |
| VASP | r2scan+rvv10 | 600 | Cs4Pb4Br12 | 36.936 | 4 | −513.97778 | 0.017 | 0.0114 |
| VASP | r2scan+rvv10 | 600 | Cs4Pb4Br12 | 36.936 | 14 | −513.96605 | 0.038 | 0.0125 |
| VASP | r2scan+rvv10 (spin) | 500 | Sr8Cs4Br20 | 34.530 | 5 | −598.33726 |  | 0.0322 |
| VASP | r2scan+rvv10 | 600 | Sr8Cs4Br20 | 33.548 | 3 | −598.40547 | 0.010 | 0.0053 |
| VASP | r2scan+rvv10 | 600 | Sr8Cs4Br20 | 33.548 | 10 | −598.41346 | 0.011 | 0.0057 |
| VASP | r2scan+rvv10 (spin) | 500 | Mn2O4 | 9.216 | 24 | −67.52365 |  | 0.0808 |
| VASP | r2scan+rvv10 (spin) | 600 | Mn2O4 | 9.145 | 24 | −67.55967 | 0.190 | 0.0027 |
| VASP | r2scan+rvv10 (spin) | 600 | Mn2O4 | 9.145 | 84 | −67.56318 | 0.190 | 0.0009 |
| VASP | r2scan+rvv10 | 500 | Mn2O4 | 9.145 | 36 | −64.30268 |  | 0.3744 |
| VASP | r2scan+rvv10 (spin) | 500 | Mn2O4 | 9.145 | 36 | −67.52875 |  | 0.0042 |
| VASP | r2scan+rvv10 (spin) | 500 | Mn2O4 | 9.145 | 36 | −67.63208 |  | 0.0850 |
| VASP | r2scan+rvv10 (spin) | 500 | Mn4O8 | 9.145 | 20 | −135.22481 |  | 0.2876 |
| VASP | r2scan+rvv10 (spin) | 500 | Mn2O4 | 9.145 | 40 | −67.52808 |  | 0.0040 |
| VASP | r2scan+rvv10 (spin) | 500 | Mn4O8 | 9.145 | 30 | −135.19733 |  | 0.1274 |
| VASP | r2scan+rvv10 (spin) | 500 | Mn2O4 | 9.145 | 39 | −67.52843 |  | 0.0042 |
| VASP | r2scan+rvv10 (spin) | 500 | Mn4O8 | 9.145 | 26 | −135.25944 |  | 0.0904 |
| VASP | r2scan+rvv10 (spin) | 500 | Mn4O8 | 9.145 | 36 | −135.24292 |  | 0.0985 |
| VASP | r2scan+rvv10 (spin) | 500 | Mn2O4 | 9.145 | 46 | −67.52791 |  | 0.0040 |
| VASP | r2scan+rvv10 (spin) | 600 | Mn4O8 | 9.107 | 8 | −135.30202 | 0.198 | 0.0148 |
| VASP | r2scan+rvv10 (spin) | 600 | Mn2O4 | 9.145 | 84 | −67.66625 | −1.633 | 0.0807 |
| VASP | r2scan+rvv10 (spin) | 500 | Cs2Mn1Br6 | 34.417 | 3 | −159.85037 |  | 0.0019 |
| VASP | r2scan+rvv10 (spin) | 600 | Cs2Mn1Br6 | 32.665 | 3 | −159.89667 | −0.003 | 0.0001 |
| VASP | r2scan+rvv10 (spin) | 600 | Cs2Mn1Br6 | 32.665 | 8 | −159.90033 | 0.020 | 0.0051 |
| VASP | r2scan+rvv10 (spin) | 500 | Cs4Mn2Br12 | 32.665 | 10 | −319.78578 |  | 0.0114 |
| VASP | r2scan+rvv10 (spin) | 500 | Cs2Mn1Br6 | 32.665 | 8 | −159.88937 |  | 0.0076 |
| VASP | r2scan+rvv10 (spin) | 500 | Cs2Mn1Br6 | 32.665 | 4 | −159.88575 |  | 0.0038 |
| VASP | r2scan+rvv10 (spin) | 500 | Mn2O4 | 9.253 | 18 | −67.52292 |  | 0.0114 |
| VASP | r2scan+rvv10 (spin) | 600 | Mn2O4 | 9.175 | 18 | −67.55778 | 0.275 | 0.0005 |
| VASP | r2scan+rvv10 (spin) | 600 | Mn2O4 | 9.175 | 54 | −67.55910 | 0.184 | 0.0011 |
| VASP | r2scan+rvv10 | 500 | Mn2O4 | 9.175 | 26 | −64.34221 |  | 0.2626 |
| VASP | r2scan+rvv10 (spin) | 500 | Mn2O4 | 9.175 | 26 | −67.52612 |  | 0.0024 |
| VASP | r2scan+rvv10 (spin) | 500 | Mn2O4 | 9.175 | 26 | −67.63967 |  | 0.0389 |
| VASP | r2scan+rvv10 (spin) | 500 | Mn4O8 | 9.175 | 13 | −135.23118 |  | 0.3013 |
| VASP | r2scan+rvv10 (spin) | 500 | Mn4O8 | 9.175 | 20 | −135.19635 |  | 0.1008 |
| VASP | r2scan+rvv10 (spin) | 500 | Mn4O8 | 9.175 | 16 | −135.24949 |  | 0.0899 |
| VASP | r2scan+rvv10 (spin) | 500 | Mn4O8 | 9.175 | 32 | −135.26540 |  | 0.0790 |
| VASP | r2scan+rvv10 (spin) | 500 | Mn2O4 | 9.175 | 30 | −67.52631 |  | 0.0034 |
| VASP | r2scan+rvv10 (spin) | 500 | Mn2O4 | 10.470 | 33 | −66.82555 |  | 0.4854 |
| VASP | r2scan+rvv10 (spin) | 500 | Mn2O4 | 10.470 | 33 | −66.86785 |  | 0.4736 |
| VASP | r2scan+rvv10 (spin) | 500 | Mn4O8 | 10.470 | 18 | −133.70891 |  | 0.5260 |
| VASP | r2scan+rvv10 (spin) | 600 | Mn4O8 | 9.128 | 6 | −135.30374 | 0.023 | 0.0062 |
| VASP | r2scan+rvv10 (spin) | 600 | Mn2O4 | 9.175 | 54 | −67.67277 | −1.566 | 0.0435 |
| VASP | r2scan+rvv10 (spin) | 500 | Cs8Hg4Br16 | 41.567 | 5 | −653.85237 |  | 0.0666 |
| VASP | r2scan+rvv10 | 600 | Cs8Hg4Br16 | 39.213 | 3 | −653.99998 | 0.031 | 0.0043 |
| VASP | r2scan+rvv10 | 600 | Cs8Hg4Br16 | 39.213 | 10 | −654.00865 | 0.046 | 0.0049 |
